# Powder patterns and thermal motion: TbPrHf2F14, polymorph S61

DFT here is VASP in r²SCAN+rVV10.

The nominal charges in TbPrHf2F14 are Tb +3, Pr +3, Hf +4 and F -1.

Conventional cell of polymorph S61 at 300 K, from DFT's static cell and the learned potential's expansion by zero-point and thermal motion together
| Space group | a (Å) | b | c | α (°) | β | γ |
| --- | --- | --- | --- | --- | --- | --- |
| P-1 | 4.176 | 8.577 | 12.728 | 97.9 | 95.4 | 96.9 |

Its highest X-ray peaks from 2θ = 3.1° to 70°, simulated for a wavelength of 1.5406 Å and lines 0.12° wide, each given by the reflection that adds the most at its top, and how far the learned potential's own cell would shift that
| h k l | d (Å) | 2θ (°) | Peak's height (highest = 100) | Shift in 2θ (°) |
| --- | --- | --- | --- | --- |
| 0 1 −3 | 3.987 | 22.28 | 100 | −0.02 |
| −1 1 1 | 3.777 | 23.53 | 64 | −0.01 |
| 0 2 2 | 3.274 | 27.22 | 95 | −0.08 |
| 1 −2 0 | 3.166 | 28.16 | 37 | −0.07 |
| 0 3 −1 | 2.830 | 31.59 | 40 | −0.21 |
| 0 3 −5 | 2.026 | 44.69 | 52 | −0.15 |

Mean square displacements in S61 at 300 K, in the learned potential (Å²)
| F | Pr | Tb | Hf |
| --- | --- | --- | --- |
| 0.0099 | 0.0051 | 0.0056 | 0.0044 |

Limits and warnings
Texture, absorption, anomalous scattering and diffuse scattering are left out.
With the force constants interpolated between the supercell's own wave vectors, S61 has imaginary modes down to 0.30i THz, which are left out of any sum that meets them. At q = (0, 1/8, −1/4) in the conventional cell's reciprocal axes, interpolation gives 0.30i THz, and a supercell that holds that wave vector gives 0.48 THz. So that mode is an artefact of the interpolation.
No separate long-range electric term is added to the phonons, so the splitting of longitudinal from transverse optical modes is missing at Γ and rough near it.
